# More states and competing phases in DFT: Y2Ta2Po

DFT here is VASP in r²SCAN+rVV10.

S2, as DFT relaxed it:
Cmcm; a 4.190, b 20.914, c 6.021, α 90.0, β 90.0, γ 90.0
Y 4c 0.500 0.342 0.250
Y 4c 0.500 0.108 0.250
Ta 4c 0.000 0.458 0.250
Ta 4a 0.000 0.000 0.000
Po 4c 0.000 0.219 0.250
Y has 12 or 13 neighbours at 3.12–3.82 Å; Ta has 9 or 10 neighbours at 2.72–3.43 Å; Po has 6 neighbours at 3.14–3.32 Å.

The relaxation of S2 on the coarser k-mesh, printed by the script:
step   energy/eV  volume/Å³  force/(eV/Å)  pressure/GPa  cycles
   1  -403.94026    269.288        0.3585        -1.821      51
   2  -403.95545    263.936        0.3344        -0.288      16
   3  -403.70853    254.821        1.2518          3.14      25
   4  -403.97382    264.527         0.193        -0.097      28
   5  -403.92901    263.623        0.5336         0.405      14
   6  -403.94825    262.866        0.4348          0.51      23
   7  -403.96581    264.099         0.441        -0.206      20
   8  -403.96731    264.192        0.3928        -0.139      12
   9   -403.9934    263.181        0.1045         0.201      15
  10  -403.99665    264.117        0.0718        -0.075      21
  11  -403.99632      263.8        0.1211        -0.015      23
  12  -403.99712    263.431        0.0646         0.115      25
  13  -403.99819    263.696        0.0297         0.058      22
  14  -403.99857     263.79        0.0145          0.01      21

VASP's OSZICAR for S2, on the final 8×6×3 k-mesh:
       N       E                     dE             d eps       ncg     rms          rms(c)
DAV:   1     0.160180725873E+04    0.16018E+04   -0.77920E+04 40704   0.329E+03
DAV:   2    -0.188081730312E+03   -0.17899E+04   -0.17305E+04 42762   0.981E+02
DAV:   3    -0.423195254545E+03   -0.23511E+03   -0.22791E+03 43298   0.255E+02
DAV:   4    -0.443216194679E+03   -0.20021E+02   -0.19466E+02 45294   0.593E+01
DAV:   5    -0.444599845686E+03   -0.13837E+01   -0.13664E+01 42688   0.149E+01
DAV:   6    -0.444725899753E+03   -0.12605E+00   -0.12565E+00 44200   0.488E+00    0.935E+01
DAV:   7    -0.403746754005E+03    0.40979E+02   -0.15155E+01 36992   0.226E+01    0.708E+01
DAV:   8    -0.403526566117E+03    0.22019E+00   -0.10500E+01 34232   0.119E+01    0.304E+01
DAV:   9    -0.403786042608E+03   -0.25948E+00   -0.28172E+00 38168   0.641E+00    0.114E+01
DAV:  10    -0.404044474744E+03   -0.25843E+00   -0.10031E+00 38416   0.391E+00    0.764E+00
DAV:  11    -0.404017467565E+03    0.27007E-01   -0.15477E-01 38184   0.155E+00    0.516E+00
DAV:  12    -0.404011619750E+03    0.58478E-02   -0.12290E-01 35112   0.119E+00    0.348E+00
DAV:  13    -0.404027776218E+03   -0.16156E-01   -0.41438E-02 34696   0.767E-01    0.147E+00
DAV:  14    -0.404028603119E+03   -0.82690E-03   -0.69420E-03 42888   0.377E-01    0.582E-01
DAV:  15    -0.404029827009E+03   -0.12239E-02   -0.13308E-03 35080   0.143E-01    0.439E-01
DAV:  16    -0.404030856706E+03   -0.10297E-02   -0.16326E-03 31296   0.132E-01    0.254E-01
DAV:  17    -0.404031647314E+03   -0.79061E-03   -0.26179E-03 34456   0.159E-01    0.202E-01
DAV:  18    -0.404031894335E+03   -0.24702E-03   -0.48383E-04 36304   0.758E-02    0.158E-01
DAV:  19    -0.404032234449E+03   -0.34011E-03   -0.88068E-04 30728   0.962E-02    0.141E-01
DAV:  20    -0.404032476780E+03   -0.24233E-03   -0.85180E-04 33056   0.730E-02    0.126E-01
DAV:  21    -0.404032596801E+03   -0.12002E-03   -0.31353E-04 32400   0.486E-02    0.102E-01
DAV:  22    -0.404032708394E+03   -0.11159E-03   -0.45555E-04 29104   0.556E-02    0.752E-02
DAV:  23    -0.404032794986E+03   -0.86593E-04   -0.68609E-04 31024   0.676E-02    0.404E-02
DAV:  24    -0.404032836147E+03   -0.41160E-04   -0.25026E-04 31920   0.423E-02    0.267E-02
DAV:  25    -0.404032837917E+03   -0.17703E-05   -0.41276E-05 27528   0.256E-02    0.198E-02
DAV:  26    -0.404032838954E+03   -0.10368E-05   -0.13467E-05 22240   0.127E-02
   1 F= -.40403284E+03 E0= -.40400885E+03  d E =-.479785E-01  mag=     0.0340

S30, as DFT relaxed it:
Cm; a 11.759, b 9.268, c 9.988, α 90.0, β 108.5, γ 90.0
Y 2a 0.652 0.000 0.759
Y 2a 0.295 0.500 0.259
Y 4b 0.423 0.297 0.810
Y 4b 0.525 0.203 0.208
Y 2a 0.288 0.000 0.274
Y 2a 0.160 0.000 0.744
Ta 4b 0.473 0.250 0.508
Ta 4b 0.724 0.259 0.509
Ta 2a 0.078 0.000 0.412
Ta 2a 0.370 0.000 0.606
Ta 2a 0.577 0.000 0.448
Ta 2a 0.370 0.500 0.570
Po 4b 0.224 0.248 0.009
Po 2a 0.451 0.000 0.928
Po 2a 0.496 0.500 0.091
Y has 6 to 12 neighbours at 2.94–3.76 Å; Ta has 10 or 12 neighbours at 2.77–3.57 Å; Po has 7 or 8 neighbours at 2.97–3.55 Å.

The relaxation of S30 on the coarser k-mesh, printed by the script:
step   energy/eV  volume/Å³  force/(eV/Å)  pressure/GPa  cycles
   1  -806.34584    526.026        0.3846         -1.56      26
   2  -806.31598    516.987         0.501        -0.609      18
   3  -806.43443    523.864        0.3425         -1.27      19
   4  -806.47294    509.018         0.308          1.33      23
   5   -806.4699    509.772        0.3425         0.981      19
   6  -806.47313    509.018        0.3084         1.333      36
   7     -806.34     519.17        0.6523         0.069      19
   8  -806.51891    512.136        0.3078         0.581      32
   9  -806.49406    518.574         0.343        -0.682      18
  10  -806.51937    516.706        0.4779        -0.256      15
  11   -806.5469    519.093        0.1862        -0.584      15
  12  -806.47469    515.602        0.6005         0.055      13
  13  -806.52262    513.351         0.351         0.378      29
  14  -806.55233    515.079        0.2094         0.081      15
  15  -806.55653    514.962        0.2343         0.072      18
  16  -806.56521    516.697        0.0813        -0.191      22
  17  -806.56516    515.819        0.1134        -0.074      13
  18  -806.56619    515.849        0.0574        -0.054      14
  19  -806.56671    515.852        0.0562        -0.072      17
  20  -806.56709    516.005         0.018        -0.102      18

VASP's OSZICAR for S30, on the final 5×5×4 k-mesh:
       N       E                     dE             d eps       ncg     rms          rms(c)
DAV:   1     0.333642733177E+04    0.33364E+04   -0.15302E+05 54990   0.334E+03
DAV:   2    -0.338989556166E+03   -0.36754E+04   -0.35399E+04 60990   0.100E+03
DAV:   3    -0.843433040527E+03   -0.50444E+03   -0.48871E+03 59220   0.265E+02
DAV:   4    -0.886911547526E+03   -0.43479E+02   -0.42466E+02 62340   0.690E+01
DAV:   5    -0.889777893966E+03   -0.28663E+01   -0.28389E+01 58170   0.181E+01
DAV:   6    -0.890003763210E+03   -0.22587E+00   -0.22517E+00 62415   0.537E+00    0.133E+02
DAV:   7    -0.806334280867E+03    0.83669E+02   -0.31599E+01 51720   0.235E+01    0.958E+01
DAV:   8    -0.806134652927E+03    0.19963E+00   -0.17889E+01 47850   0.114E+01    0.467E+01
DAV:   9    -0.805912161074E+03    0.22249E+00   -0.48728E+00 51495   0.592E+00    0.182E+01
DAV:  10    -0.806699715750E+03   -0.78755E+00   -0.22778E+00 53100   0.348E+00    0.117E+01
DAV:  11    -0.806656603434E+03    0.43112E-01   -0.30588E-01 53940   0.170E+00    0.847E+00
DAV:  12    -0.806606346350E+03    0.50257E-01   -0.19710E-01 48975   0.113E+00    0.510E+00
DAV:  13    -0.806624288458E+03   -0.17942E-01   -0.11671E-01 54495   0.961E-01    0.173E+00
DAV:  14    -0.806627576339E+03   -0.32879E-02   -0.15571E-02 54465   0.327E-01    0.511E-01
DAV:  15    -0.806627902463E+03   -0.32612E-03   -0.28538E-03 59700   0.172E-01    0.421E-01
DAV:  16    -0.806628657028E+03   -0.75456E-03   -0.15742E-03 49125   0.104E-01    0.360E-01
DAV:  17    -0.806628952336E+03   -0.29531E-03   -0.99219E-04 46920   0.686E-02    0.221E-01
DAV:  18    -0.806629139816E+03   -0.18748E-03   -0.67250E-04 48240   0.589E-02    0.945E-02
DAV:  19    -0.806629177034E+03   -0.37218E-04   -0.11022E-04 40845   0.228E-02    0.516E-02
DAV:  20    -0.806629233334E+03   -0.56300E-04   -0.16496E-04 40215   0.247E-02    0.412E-02
DAV:  21    -0.806629282456E+03   -0.49122E-04   -0.25051E-04 46020   0.271E-02    0.370E-02
DAV:  22    -0.806629297928E+03   -0.15473E-04   -0.39418E-05 37710   0.137E-02    0.396E-02
DAV:  23    -0.806629310499E+03   -0.12571E-04   -0.19849E-05 31230   0.116E-02    0.351E-02
DAV:  24    -0.806629327570E+03   -0.17071E-04   -0.57353E-05 40155   0.150E-02    0.370E-02
DAV:  25    -0.806629322757E+03    0.48132E-05   -0.48384E-06 22395   0.113E-02
   1 F= -.80662932E+03 E0= -.80658935E+03  d E =-.799529E-01  mag=     0.5712

Y2Po, as DFT relaxed it:
Pnma; a 22.139, b 4.192, c 11.816, α 90.0, β 90.0, γ 90.0
Y 4c 0.392 0.250 0.156
Y 4c 0.341 0.250 0.466
Y 4c 0.229 0.250 0.747
Y 4c 0.035 0.250 0.115
Y 4c 0.143 0.250 0.428
Y 4c 0.987 0.250 0.608
Po 4c 0.072 0.250 0.850
Po 4c 0.373 0.250 0.723
Po 4c 0.261 0.250 0.032
Y has 11 to 15 neighbours at 3.11–4.22 Å; Po has 7 to 9 neighbours at 3.11–3.70 Å.

The relaxation of Y2Po on the coarser k-mesh, printed by the script:
step    energy/eV  volume/Å³  force/(eV/Å)  pressure/GPa  cycles
   1  -1216.80465    1126.16        0.1676        -1.273      16
   2  -1216.88731   1103.787        0.1708        -0.188      13
   3  -1216.77808   1096.137        0.3327         0.288      13
   4  -1216.87058   1095.399        0.3126         0.186      13
   5  -1216.83575   1101.927        0.3409        -0.144      12
   6  -1216.86913   1095.451        0.2771         0.146      13
   7  -1216.93845   1097.184        0.2606        -0.003      13
   8  -1216.88489   1098.654        0.2328        -0.011      13
   9   -1216.9584   1095.458        0.2367         0.105      13
  10  -1216.97303   1100.273          0.17        -0.148      12
  11  -1217.00301   1096.812        0.1208        -0.001      13
  12  -1217.00219   1096.429        0.1408         0.013      13
  13  -1217.00651   1096.738        0.0677        -0.011      13
  14  -1217.00732   1096.822        0.0598        -0.013      13
  15   -1217.0109   1096.649        0.0337        -0.012      14

VASP's OSZICAR for Y2Po, on the final 8×3×2 k-mesh:
       N       E                     dE             d eps       ncg     rms          rms(c)
DAV:   1    -0.122383672647E+04   -0.12238E+04   -0.30171E+01 17235   0.157E+01    0.244E+01
DAV:   2    -0.122048814909E+04    0.33486E+01   -0.39258E+01 18930   0.975E+00    0.277E+01
DAV:   3    -0.121688668271E+04    0.36015E+01   -0.12916E+01 18480   0.687E+00    0.950E+00
DAV:   4    -0.121718025939E+04   -0.29358E+00   -0.11366E+00 17970   0.222E+00    0.999E+00
DAV:   5    -0.121718785316E+04   -0.75938E-02   -0.98928E-02 21735   0.655E-01    0.934E+00
DAV:   6    -0.121713486412E+04    0.52989E-01   -0.63719E-02 18675   0.480E-01    0.830E+00
DAV:   7    -0.121710453794E+04    0.30326E-01   -0.28246E-01 17835   0.117E+00    0.642E+00
DAV:   8    -0.121710934657E+04   -0.48086E-02   -0.98844E-02 16815   0.710E-01    0.437E+00
DAV:   9    -0.121710298057E+04    0.63660E-02   -0.16844E-02 19575   0.344E-01    0.307E+00
DAV:  10    -0.121710030369E+04    0.26769E-02   -0.58393E-03 17520   0.219E-01    0.172E+00
DAV:  11    -0.121709778746E+04    0.25162E-02   -0.38483E-03 17715   0.172E-01    0.795E-01
DAV:  12    -0.121709718228E+04    0.60518E-03   -0.13312E-03 18870   0.105E-01    0.699E-01
DAV:  13    -0.121709648711E+04    0.69518E-03   -0.67641E-04 18645   0.610E-02    0.509E-01
DAV:  14    -0.121709591016E+04    0.57695E-03   -0.14803E-03 17595   0.101E-01    0.640E-01
DAV:  15    -0.121709592790E+04   -0.17743E-04   -0.34204E-04 17250   0.493E-02    0.600E-01
DAV:  16    -0.121709591195E+04    0.15949E-04   -0.32436E-05 10875   0.183E-02    0.503E-01
DAV:  17    -0.121709582061E+04    0.91343E-04   -0.38754E-04 15795   0.394E-02    0.147E-01
DAV:  18    -0.121709583550E+04   -0.14890E-04   -0.57262E-05 12720   0.235E-02    0.113E-01
DAV:  19    -0.121709584473E+04   -0.92332E-05   -0.96175E-06  7905   0.196E-02
   1 F= -.12170958E+04 E0= -.12170016E+04  d E =-.188391E+00

Further known sources of error: the mesh of k-points or wave vectors.
